# A shear to the peak of the stress for S39: TaVCu18As3PO24

Its self-consistent runs, the preliminary ones and those for corrections included. Energies and band edges depend on the cutoff and k-points, and different programs and functionals share no zero. A gap that is reported also takes in k-points off these meshes
| Program | Functional | Cutoff (eV) | Cell | Å³/atom | k-points | Energy (eV) | Band edges on its mesh (eV) | Pressure (GPa) | Largest force (eV/Å) |
| --- | --- | --- | --- | --- | --- | --- | --- | --- | --- |
| Our DFT code | r2scan+rvv10 | 500 | Cu18Ta1V1As3P1O24 | 11.444 | 19 | −161178.63816 | 11.1160 11.7247 | −0.000 | 0.0004 |
| Our DFT code | r2scan+rvv10 | 500 | Cu18Ta1V1As3P1O24 | 11.444 | 52 | −161178.63825 | 11.1160 11.7247 | −0.000 | 0.0004 |
| Our DFT code | r2scan+rvv10 | 500 | Cu18Ta1V1As3P1O24 | 11.444 | 42 | −161178.63826 | 11.1160 11.7247 | −0.001 | 0.0004 |
| Our DFT code | r2scan+rvv10 | 500 | Cu18Ta1V1As3P1O24 | 11.444 | 38 | −161178.63379 | 11.1171 11.7393 | 0.126 | 0.0021 |
| Our DFT code | r2scan+rvv10 | 500 | Cu18Ta1V1As3P1O24 | 11.559 | 38 | −161178.61249 | 10.9347 11.5581 | −0.866 | 0.0007 |
| Our DFT code | r2scan+rvv10 | 500 | Cu18Ta1V1As3P1O24 | 11.559 | 38 | −161178.60566 | 10.9319 11.5386 | −1.158 | 0.0011 |
| Our DFT code | r2scan+rvv10 | 500 | Cu18Ta1V1As3P1O24 | 11.559 | 38 | −161178.62108 | 10.9412 11.5750 | −0.701 | 0.0013 |
| Our DFT code | r2scan+rvv10 | 500 | Cu18Ta1V1As3P1O24 | 11.444 | 38 | −161178.62941 | 11.1151 11.7390 | 0.077 | 0.0014 |
| Our DFT code | r2scan+rvv10 | 500 | Cu18Ta1V1As3P1O24 | 11.444 | 38 | −161178.62698 | 11.1134 11.7366 | 0.026 | 0.0017 |
| Our DFT code | r2scan+rvv10 | 500 | Cu18Ta1V1As3P1O24 | 11.459 | 38 | −161178.63428 | 11.0942 11.7154 | −0.003 | 0.0005 |
| Our DFT code | r2scan+rvv10 | 500 | Cu18Ta1V1As3P1O24 | 11.503 | 38 | −161178.58615 | 11.0497 11.6922 | 0.063 | 0.0007 |
| Our DFT code | r2scan+rvv10 | 500 | Cu18Ta1V1As3P1O24 | 11.458 | 38 | −161178.60374 | 11.1057 11.7497 | 0.432 | 0.0007 |
| Our DFT code | r2scan+rvv10 | 500 | Cu18Ta1V1As3P1O24 | 11.508 | 38 | −161178.60852 | 11.0266 11.6776 | 0.035 | 0.0017 |
| Our DFT code | r2scan+rvv10 | 500 | Cu18Ta1V1As3P1O24 | 11.514 | 38 | −161178.60865 | 11.0180 11.6690 | −0.004 | 0.0021 |
| Our DFT code | r2scan+rvv10 | 500 | Cu18Ta1V1As3P1O24 | 11.513 | 38 | −161178.60865 | 11.0192 11.6703 | 0.003 | 0.0014 |
| Our DFT code | r2scan+rvv10 | 500 | Cu18Ta1V1As3P1O24 | 11.474 | 38 | −161178.62300 | 11.0731 11.7066 | −0.006 | 0.0014 |
| Our DFT code | r2scan+rvv10 | 500 | Cu18Ta1V1As3P1O24 | 11.467 | 38 | −161178.62330 | 11.0823 11.7134 | 0.003 | 0.0013 |
| Our DFT code | r2scan+rvv10 | 500 | Cu18Ta1V1As3P1O24 | 11.448 | 38 | −161178.62806 | 11.1110 11.7364 | 0.103 | 0.0014 |
| Our DFT code | r2scan+rvv10 | 500 | Cu18Ta1V1As3P1O24 | 11.352 | 38 | −161178.58388 | 11.2661 11.8604 | 0.900 | 0.0022 |
| Our DFT code | r2scan+rvv10 | 500 | Cu18Ta1V1As3P1O24 | 11.459 | 38 | −161178.63542 | 11.0956 11.7162 | 0.019 | 0.0004 |
| Our DFT code | r2scan+rvv10 | 500 | Cu18Ta1V1As3P1O24 | 11.461 | 38 | −161178.63635 | 11.0927 11.7121 | 0.005 | 0.0017 |
| Our DFT code | r2scan+rvv10 | 500 | Cu18Ta1V1As3P1O24 | 11.461 | 38 | −161178.63637 | 11.0920 11.7111 | −0.000 | 0.0013 |
| Our DFT code | r2scan+rvv10 | 500 | Cu18Ta1V1As3P1O24 | 11.451 | 38 | −161178.63727 | 11.1052 11.7200 | −0.001 | 0.0008 |
| Our DFT code | r2scan+rvv10 | 500 | Cu18Ta1V1As3P1O24 | 11.466 | 38 | −161178.62945 | 11.0830 11.7110 | −0.004 | 0.0008 |
| Our DFT code | r2scan+rvv10 | 500 | Cu18Ta1V1As3P1O24 | 11.464 | 38 | −161178.62948 | 11.0859 11.7133 | 0.001 | 0.0006 |
